# A search under pressure: Mg5Sb4S2O9

DFT here is VASP in r²SCAN+rVV10.

S1 at 2.5 GPa, as DFT relaxed it:
P-1; a 7.821, b 7.889, c 10.729, α 106.8, β 98.3, γ 100.1
Mg 1d 0.500 0.000 0.000
Mg 2i 0.513 0.211 0.292
Mg 2i 0.381 0.543 0.386
Mg 2i 0.539 0.780 0.196
Mg 2i 0.574 0.407 0.102
Mg 1f 0.500 0.000 0.500
Sb 2i 0.200 0.326 0.048
Sb 2i 0.820 0.659 0.418
Sb 2i 0.884 0.148 0.209
Sb 2i 0.215 0.894 0.266
S 2i 0.773 0.068 0.385
S 2i 0.034 0.468 0.323
O 2i 0.382 0.952 0.157
O 2i 0.351 0.123 0.404
O 2i 0.358 0.552 0.058
O 2i 0.390 0.774 0.342
O 2i 0.357 0.347 0.214
O 2i 0.663 0.211 0.149
O 2i 0.699 0.631 0.240
O 2i 0.642 0.818 0.041
O 2i 0.625 0.467 0.430
Mg has 5 or 6 S/O at 1.93–2.73 Å; Sb has 3 S/O at 1.94–2.57 Å.

VASP's OSZICAR for S1 at 2.5 GPa, and the stress from its OUTCAR, to which the script adds a correction for the finite basis (the Pulay stress):
       N       E                     dE             d eps       ncg     rms          rms(c)
DAV:   1    -0.468697228490E+03   -0.46870E+03   -0.73166E+01  9680   0.826E+01    0.200E+01
DAV:   2    -0.457416586841E+03    0.11281E+02   -0.27855E+01  9744   0.758E+01    0.484E+00
DAV:   3    -0.457933072790E+03   -0.51649E+00   -0.92456E+00 10264   0.153E+01    0.355E+00
DAV:   4    -0.457812155076E+03    0.12092E+00   -0.74054E-01  9856   0.105E+01    0.157E+00
DAV:   5    -0.457811980875E+03    0.17420E-03   -0.95531E-02 10200   0.365E+00    0.742E-01
DAV:   6    -0.457811660612E+03    0.32026E-03   -0.47480E-02 10296   0.250E+00    0.241E-01
DAV:   7    -0.457811807323E+03   -0.14671E-03   -0.75754E-03  9800   0.914E-01    0.128E-01
DAV:   8    -0.457811795239E+03    0.12084E-04   -0.81662E-04  9568   0.401E-01    0.905E-02
DAV:   9    -0.457811713129E+03    0.82109E-04   -0.66142E-04  9192   0.255E-01    0.354E-02
DAV:  10    -0.457811696334E+03    0.16795E-04   -0.68898E-05  6472   0.121E-01    0.154E-02
DAV:  11    -0.457811691944E+03    0.43900E-05   -0.14967E-05  4288   0.757E-02
   1 F= -.45781169E+03 E0= -.45781169E+03  d E =-.586761E-27
  in kB      22.99101    23.03758    22.90656    -0.03818    -0.00565     0.01854
  external pressure =       22.98 kB  Pullay stress =        0.00 kB

S17 at 2.5 GPa, as DFT relaxed it:
P1; a 5.349, b 7.700, c 7.996, α 107.6, β 109.3, γ 92.4
Mg 0.139 0.472 0.185
Mg 0.718 0.367 0.343
Mg 0.902 0.478 0.747
Mg 0.473 0.521 0.974
Mg 0.339 0.568 0.594
Sb 0.270 0.179 0.489
Sb 0.942 0.818 0.075
Sb 0.782 0.801 0.472
Sb 0.376 0.092 0.924
S 0.779 0.179 0.871
S 0.563 0.004 0.203
O 0.424 0.345 0.104
O 0.077 0.332 0.343
O 0.221 0.360 0.710
O 0.580 0.354 0.535
O 0.830 0.652 0.215
O 0.433 0.664 0.414
O 0.640 0.658 0.849
O 0.143 0.609 0.007
O 0.969 0.625 0.581
Mg has 5 or 6 S/O at 1.92–2.66 Å; Sb has 3 or 4 S/O at 1.94–2.82 Å.

VASP's OSZICAR for S17 at 2.5 GPa, and the stress from its OUTCAR, to which the script adds a correction for the finite basis (the Pulay stress):
       N       E                     dE             d eps       ncg     rms          rms(c)
DAV:   1    -0.229331460984E+03   -0.22933E+03   -0.64228E+00  8280   0.399E+01    0.494E+00
DAV:   2    -0.228701158107E+03    0.63030E+00   -0.15698E+00  8352   0.283E+01    0.133E+00
DAV:   3    -0.228724131486E+03   -0.22973E-01   -0.55082E-01  8648   0.695E+00    0.114E+00
DAV:   4    -0.228719058606E+03    0.50729E-02   -0.46295E-02  8272   0.279E+00    0.828E-01
DAV:   5    -0.228721108927E+03   -0.20503E-02   -0.89402E-03  8592   0.170E+00    0.260E-01
DAV:   6    -0.228720076141E+03    0.10328E-02   -0.66226E-03  8440   0.154E+00    0.987E-02
DAV:   7    -0.228719980944E+03    0.95197E-04   -0.13005E-03  8464   0.369E-01    0.412E-02
DAV:   8    -0.228719995717E+03   -0.14773E-04   -0.13313E-04  7224   0.199E-01    0.391E-02
DAV:   9    -0.228719952963E+03    0.42754E-04   -0.13930E-04  6992   0.139E-01    0.154E-02
DAV:  10    -0.228719957523E+03   -0.45600E-05   -0.99849E-06  4016   0.678E-02
   1 F= -.22871996E+03 E0= -.22871996E+03  d E =-.165906E-21
  in kB      23.68681    23.53996    23.52256    -0.05734    -0.05332     0.00865
  external pressure =       23.58 kB  Pullay stress =        0.00 kB

S15 at 2.5 GPa, as DFT relaxed it:
P1; a 5.315, b 7.945, c 14.943, α 79.1, β 80.9, γ 71.5
Mg 0.449 0.883 0.695
Mg 0.842 0.038 0.797
Mg 0.706 0.439 0.772
Mg 0.035 0.674 0.751
Mg 0.277 0.232 0.752
Mg 0.446 0.379 0.182
Mg 0.818 0.584 0.297
Mg 0.651 0.985 0.280
Mg 0.008 0.213 0.266
Mg 0.244 0.787 0.234
Sb 0.418 0.798 0.913
Sb 0.762 0.601 0.562
Sb 0.888 0.118 0.603
Sb 0.260 0.397 0.921
Sb 0.385 0.333 0.409
Sb 0.888 0.090 0.066
Sb 0.846 0.647 0.103
Sb 0.186 0.799 0.425
S 0.548 0.922 0.511
S 0.374 0.496 0.611
S 0.674 0.411 0.010
S 0.348 0.045 0.108
O 0.363 0.617 0.838
O 0.544 0.247 0.841
O 0.587 0.080 0.690
O 0.758 0.809 0.846
O 0.741 0.658 0.687
O 0.041 0.429 0.818
O 0.216 0.996 0.828
O 0.948 0.252 0.694
O 0.087 0.899 0.681
O 0.352 0.214 0.309
O 0.503 0.782 0.333
O 0.539 0.601 0.185
O 0.731 0.361 0.355
O 0.765 0.171 0.186
O 0.001 0.962 0.324
O 0.154 0.587 0.355
O 0.895 0.796 0.193
O 0.058 0.447 0.186
Mg has 4 to 6 S/O at 1.92–2.70 Å; Sb has 3 or 4 S/O at 1.94–2.79 Å.

VASP's OSZICAR for S15 at 2.5 GPa, and the stress from its OUTCAR, to which the script adds a correction for the finite basis (the Pulay stress):
       N       E                     dE             d eps       ncg     rms          rms(c)
DAV:   1    -0.457904897112E+03   -0.45790E+03   -0.11982E+01 11296   0.346E+01    0.467E+00
DAV:   2    -0.457401812075E+03    0.50309E+00   -0.11375E+00 10888   0.174E+01    0.206E+00
DAV:   3    -0.457414743433E+03   -0.12931E-01   -0.43679E-01 11568   0.492E+00    0.142E+00
DAV:   4    -0.457408399754E+03    0.63437E-02   -0.91493E-02 11648   0.346E+00    0.724E-01
DAV:   5    -0.457403047148E+03    0.53526E-02   -0.18769E-02 11352   0.215E+00    0.141E-01
DAV:   6    -0.457403108685E+03   -0.61537E-04   -0.45811E-03 10744   0.791E-01    0.763E-02
DAV:   7    -0.457403141914E+03   -0.33230E-04   -0.94466E-04 11392   0.281E-01    0.496E-02
DAV:   8    -0.457403109351E+03    0.32563E-04   -0.42128E-05  6376   0.990E-02    0.246E-02
DAV:   9    -0.457403103747E+03    0.56045E-05   -0.46770E-05  5552   0.879E-02
   1 F= -.45740310E+03 E0= -.45740310E+03  d E =-.423653E-19
  in kB      23.11512    23.29042    23.65336    -0.01025     0.01001    -0.17558
  external pressure =       23.35 kB  Pullay stress =        0.00 kB

MgSb2O4 at 2.5 GPa, as DFT relaxed it:
P42/mbc; a 8.320, b 8.320, c 5.882, α 90.0, β 90.0, γ 90.0
Mg 4d 0.500 0.000 0.250
Sb 8h 0.337 0.329 0.000
O 8h 0.360 0.097 0.000
O 8g 0.675 0.175 0.250
Mg has 6 O at 2.04–2.06 Å; Sb has 3 O at 1.94–2.00 Å.

VASP's OSZICAR for MgSb2O4 at 2.5 GPa, and the stress from its OUTCAR, to which the script adds a correction for the finite basis (the Pulay stress):
       N       E                     dE             d eps       ncg     rms          rms(c)
DAV:   1    -0.365622374288E+03   -0.36562E+03   -0.79934E+00  5064   0.298E+01    0.272E+00
DAV:   2    -0.365541598112E+03    0.80776E-01   -0.59910E-01  5136   0.126E+01    0.147E+00
DAV:   3    -0.365551185410E+03   -0.95873E-02   -0.99359E-02  5272   0.275E+00    0.723E-01
DAV:   4    -0.365551237906E+03   -0.52495E-04   -0.12761E-02  5328   0.130E+00    0.275E-01
DAV:   5    -0.365551170111E+03    0.67795E-04   -0.27102E-03  5072   0.643E-01    0.722E-02
DAV:   6    -0.365551163562E+03    0.65487E-05   -0.50796E-04  4864   0.369E-01    0.294E-02
DAV:   7    -0.365551146040E+03    0.17522E-04   -0.37269E-05  2624   0.117E-01    0.414E-03
DAV:   8    -0.365551147749E+03   -0.17087E-05   -0.96992E-06  2232   0.792E-02
   1 F= -.36555115E+03 E0= -.36555115E+03  d E =-.350066E-15
  in kB      22.48146    22.48146    21.77244     0.00000     0.00000     0.00000
  external pressure =       22.25 kB  Pullay stress =        0.00 kB

Sb2S3 at 2.5 GPa, as DFT relaxed it:
Pnma; a 11.034, b 3.816, c 10.923, α 90.0, β 90.0, γ 90.0
Sb 4c 0.846 0.750 0.464
Sb 4c 0.979 0.250 0.173
S 4c 0.876 0.750 0.060
S 4c 0.052 0.750 0.375
S 4c 0.289 0.250 0.195
Sb has 5 or 6 S at 2.48–3.02 Å.

VASP's OSZICAR for Sb2S3 at 2.5 GPa, and the stress from its OUTCAR, to which the script adds a correction for the finite basis (the Pulay stress):
       N       E                     dE             d eps       ncg     rms          rms(c)
DAV:   1    -0.302663461729E+03   -0.30266E+03   -0.55692E+00  7280   0.166E+01    0.303E+00
DAV:   2    -0.302700399843E+03   -0.36938E-01   -0.37722E-01  7288   0.772E+00    0.223E+00
DAV:   3    -0.302719595110E+03   -0.19195E-01   -0.10571E-01  7696   0.338E+00    0.305E-01
DAV:   4    -0.302718360271E+03    0.12348E-02   -0.14882E-02  6728   0.203E+00    0.258E-01
DAV:   5    -0.302718241159E+03    0.11911E-03   -0.37564E-03  7384   0.646E-01    0.114E-01
DAV:   6    -0.302718476070E+03   -0.23491E-03   -0.40914E-04  6928   0.334E-01    0.104E-01
DAV:   7    -0.302718375609E+03    0.10046E-03   -0.41119E-05  4152   0.951E-02    0.312E-02
DAV:   8    -0.302718415895E+03   -0.40286E-04   -0.49351E-06  3208   0.873E-02    0.203E-02
DAV:   9    -0.302718404859E+03    0.11036E-04   -0.47514E-06  3112   0.382E-02    0.372E-03
DAV:  10    -0.302718404677E+03    0.18184E-06   -0.37862E-06  2944   0.579E-02
   1 F= -.30271840E+03 E0= -.30271840E+03  d E =-.121111E-16
  in kB      23.99172    24.33278    24.32079     0.00000     0.00000     0.00000
  external pressure =       24.22 kB  Pullay stress =        0.00 kB

MgO at 2.5 GPa, as DFT relaxed it:
Fm-3m; a 4.167, b 4.167, c 4.167, α 90.0, β 90.0, γ 90.0
Mg 4b 0.500 0.000 0.000
O 4a 0.000 0.000 0.000
Mg has 6 O at 2.08 Å.

VASP's OSZICAR for MgO at 2.5 GPa, and the stress from its OUTCAR, to which the script adds a correction for the finite basis (the Pulay stress):
       N       E                     dE             d eps       ncg     rms          rms(c)
DAV:   1    -0.158941331896E+02   -0.15894E+02   -0.30644E-01  3584   0.205E+00    0.308E-01
DAV:   2    -0.158919783164E+02    0.21549E-02   -0.11816E-02  4096   0.381E-01    0.163E-01
DAV:   3    -0.158919596630E+02    0.18653E-04   -0.30527E-04  3664   0.549E-02    0.952E-02
DAV:   4    -0.158919936452E+02   -0.33982E-04   -0.15081E-04  4144   0.862E-02    0.903E-03
DAV:   5    -0.158919966814E+02   -0.30362E-05   -0.69790E-06  3472   0.123E-02    0.582E-03
DAV:   6    -0.158919957345E+02    0.94692E-06   -0.26547E-06  4160   0.796E-03    0.369E-04
DAV:   7    -0.158919955254E+02    0.20912E-06   -0.28438E-08  2448   0.742E-04
   1 F= -.15891996E+02 E0= -.15891996E+02  d E =-.373257E-63
  in kB      23.29510    23.29510    23.29510     0.00000     0.00000    -0.00000
  external pressure =       23.30 kB  Pullay stress =        0.00 kB
